# Powder patterns and thermal motion: SrCuHg3Au2I12, polymorph S5

DFT here is VASP in r²SCAN+rVV10.

The nominal charges in SrCuHg3Au2I12 are Sr +2, Cu +2, Hg +2, Au +1 and I -1.

Conventional cell of polymorph S5 at 300 K, from DFT's static cell and the learned potential's expansion by zero-point and thermal motion together
| Space group | a (Å) | b | c | α (°) | β | γ |
| --- | --- | --- | --- | --- | --- | --- |
| P1 | 4.430 | 16.423 | 21.519 | 105.2 | 96.2 | 90.1 |

Its highest X-ray peaks from 2θ = 3.1° to 70°, simulated for a wavelength of 1.5406 Å and lines 0.12° wide, each given by the reflection that adds the most at its top, and how far the learned potential's own cell would shift that
| h k l | d (Å) | 2θ (°) | Peak's height (highest = 100) | Shift in 2θ (°) |
| --- | --- | --- | --- | --- |
| 0 0 1 | 20.632 | 4.28 | 92 | 0.00 |
| 0 2 −2 | 7.281 | 12.15 | 100 | 0.15 |
| 1 −2 0 | 3.900 | 22.78 | 32 | 0.41 |
| 0 0 6 | 3.439 | 25.89 | 43 | 0.01 |
| 0 4 2 | 3.407 | 26.13 | 34 | 0.16 |
| 1 −2 4 | 3.159 | 28.23 | 39 | 0.39 |

Mean square displacements in S5 at 300 K, in the learned potential (Å²)
| Cu | Sr | I | Au | Hg |
| --- | --- | --- | --- | --- |
| 0.0435 | 0.0261 | 0.0356 | 0.0355 | 0.0479 |

Limits and warnings
Texture, absorption, anomalous scattering and diffuse scattering are left out.
Neutrons are strongly absorbed by natural Hg, and that absorption is left out.
In S5 54% of the rms force at 600 K isn't harmonic, so its values at that temperature and above are rough.
For Hg in S5 50% of the rms force isn't harmonic at 300 K, so that element's motion is rough from there.
No separate long-range electric term is added to the phonons, so the splitting of longitudinal from transverse optical modes is missing at Γ and rough near it.
